# Thermal expansion and heat capacity: Ga2Ir3Pb3O12, polymorph F3

The nominal charges in Ga2Ir3Pb3O12 are Ga +3, Ir +4, Pb +2 and O -2.

Thermal expansion and heat capacity of polymorph F3, from harmonic phonons in the learned potential
Polymorph F3's values are those of ordering F3-1 (Cm, 20 atoms) alone. It stands for 100% of the weight at 300 K, which is its own and that of any other orderings that weren't calculated and are assigned to it. It is periodic, so disorder among the sites isn't included.
| At 300 K | Value | Error bar | The bar covers |
| --- | --- | --- | --- |
| Volume expansion, first order (10⁻⁶/K) | 16.0 | ±2.1 | supercell, mesh and strain; the two theories |
| Volume expansion, quasi-harmonic over volume (10⁻⁶/K) | 17.3 | ±1.3 | the two theories; the fit's range |
| Grüneisen parameter, αBV/Cv | 0.66 | ±0.09 | supercell, mesh and strain; the two theories |
| Cp (J/(K mol of atoms)) | 19.39 | ±0.03 | supercell, mesh and strain; the expansion's bar |
| Vibrational entropy (J/(K mol of atoms)) | 22.05 | ±0.01 | supercell, mesh and strain |
| Static bulk modulus (GPa) | 104.1 | ±1.6 | supercell, mesh and strain |
| Bulk modulus, quasi-harmonic over volume (GPa) | 97.9 | ±0.3 | the fit's range |
| Cp (J/(g K)) | 0.253 | ±0.001 | supercell, mesh and strain; the expansion's bar |
| Debye temperature of the hot limit, from the mean square frequency (K) | 740 | not calculated | nothing |

Linear expansion of F3 at 300 K, to first order (10⁻⁶/K)
| Run | Along a | Along b | Along c | Least principal value | Middle | Greatest |
| --- | --- | --- | --- | --- | --- | --- |
| Main | 4.1 | 4.5 | 7.9 | 3.7 | 4.5 | 7.9 |
| Repeated with other settings | 5.0 | 3.7 | 6.0 | 3.7 | 4.3 | 6.4 |

Against temperature
| T (K) | Volume expansion, first order (10⁻⁶/K) | Volume expansion, quasi-harmonic over volume (10⁻⁶/K) | Cp, first order (J/(g K)) | Bulk modulus, quasi-harmonic over volume (GPa) |
| --- | --- | --- | --- | --- |
| 100 | 7.4 | 8.4 | 0.113 | 100.1 |
| 200 | 12.6 | 13.7 | 0.202 | 99.1 |
| 300 | 16.0 | 17.3 | 0.253 | 97.9 |
| 400 | 17.9 | 19.4 | 0.281 | 96.6 |
| 600 | 19.6 | 21.7 | 0.306 | 94.0 |
| 900 | 20.5 | 23.4 | 0.320 | 89.9 |

Sources of the error bar on the first-order volume expansion of F3, added in quadrature
| Source | Arithmetic | Change (10⁻⁶/K) |
| --- | --- | --- |
| supercell, mesh and strain | 14.33 − 16.02 | −1.69 |
| the two theories | 17.30 − 16.02 | 1.28 |

Limits and warnings
No bar covers anharmonicity beyond the quasi-harmonic level or the functional's error.
The potential has no spins, so magnetic order, its heat capacity and its coupling to the lattice are left out.
For Pb in F3 43% of the rms force isn't harmonic at 600 K, so that element's motion is rough from there.
No separate long-range electric term is added to the phonons, so the splitting of longitudinal from transverse optical modes is missing at Γ and rough near it.
Values above room temperature assume that the phase survives. The electrons' heat capacity is left out.

Wall time and hardware
The relaxation and the phonons at rest, under strain and at each volume, with their tests, in the learned potential, for F3 (20 atoms in the cell): 218 s on one H100 and 20 CPU cores, both shared with up to five other calculations.
